# Thermal conductivity of the lattice: K6Rb6Tl6Hg7Au7F32, polymorph S73

The nominal charges in K6Rb6Tl6Hg7Au7F32 are K +1, Rb +1, Tl +1, Hg +1, Au +1 and F -1.

Thermal conductivity of the lattice of polymorph S73, from three-phonon and isotope scattering in the learned potential (phono3py, relaxation times, with the terms between branches)
| T (K) | Mean over directions (W/(m K)) | Share from coherence between branches |
| --- | --- | --- |
| 100 | 0.361 | 57% |
| 200 | 0.358 | 79% |
| 300 | 0.362 | 86% |
| 600 | 0.364 | 93% |
| 900 | 0.361 | 95% |

At 300 K, in W/(m K)
| Mean | Error bar | Along a | Along b | Along c | Mean with 30 nm grains |
| --- | --- | --- | --- | --- | --- |
| 0.36 | ±0.04 | 0.398 | 0.359 | 0.334 | 0.354 |

Sources of the error bar of S73, added in quadrature
| Source | Arithmetic | Change (W/(m K)) |
| --- | --- | --- |
| Mesh, carried on to an endless one | (0.362 − 0.345)/(∛(72/24) − 1) | 0.038 |
| Range of the constants | 0.344 − 0.345 | −0.001 |

Diffusivity κ/C and effusivity √(κC) of S73, from the mean conductivity and the harmonic heat capacity
| T (K) | κ (W/(m K)) | C (MJ/(m³ K)) | Diffusivity (mm²/s) | Effusivity (W √s/(m² K)) |
| --- | --- | --- | --- | --- |
| 100 | 0.361 | 1.42 | 0.254 | 720 |
| 300 | 0.362 | 2.01 | 0.180 | 850 |
| 600 | 0.364 | 2.12 | 0.172 | 880 |

The modes of S73 at 300 K, with medians weighted by the heat carried as particles
| Median frequency (THz) | Speed (km/s) | Lifetime (ps) | Mean free path (nm) |
| --- | --- | --- | --- |
| 0.5 | 0.92 | 4.6 | 4.7 |

Anharmonicity of S73
| T (K) | Width ÷ frequency, capped at 100%, mean by heat capacity | Heat capacity in overdamped modes | Anharmonic share of the rms force |
| --- | --- | --- | --- |
| 100 | 3.6% | 0.0% | 25% |
| 300 | 10.6% | 0.0% | 46% |
| 600 | 21.0% | 0.0% | 68% |

Limits and warnings
The bar is the mean's alone, and covers the mesh and the range of the third-order constants, but those constants weren't tested against DFT for S73. It doesn't cover the harmonic supercell's size, four-phonon scattering, the shift of frequencies with temperature or defects, which may matter more.
In S73 the modes' widths at 300 K average 11% of their frequencies, counting none as over 100%, and modes wider than their frequency hold 0.0% of the heat capacity. The theory takes the widths to be small, so the value is far rougher than its bar.
This is the lattice's part alone. If it is a metal, as in the DFT that relaxed it, the electrons carry heat too and scatter the phonons, and both are left out.
In S73 46% of the rms force at 300 K isn't harmonic, so its values at that temperature and above are rough.
No separate long-range electric term is added to the phonons, so the splitting of longitudinal from transverse optical modes is missing at Γ and rough near it.
The values are for a perfect crystal, and assume that the phase survives at each temperature.

Wall time and hardware
The test of anharmonicity, the third-order constants and phono3py's three runs, in the learned potential, for S73 (64 atoms in the cell): 2,431 s on one H100 and 20 CPU cores, both shared with up to five other calculations.


The terms between branches here have Lorentzian lines, which overstate the pairs of modes that lie far apart in frequency. A rough
  test took the modes as damped oscillators instead, with 16 wave vectors, a small supercell and the widths found before. At 300 K
  it lowers the mean conductivity of S73 by 6%, or 8% in the worst direction. So the values with Lorentzians are probably too high
  by about that much, which their bars don't cover.

